# HSE06 under pressure for F1-3: K4TlSb6AuO18

Its self-consistent runs, the preliminary ones and those for corrections included. Energies and band edges depend on the cutoff and k-points, and different programs and functionals share no zero. A gap that is reported also takes in k-points off these meshes
| Program | Functional | Cutoff (eV) | Cell | Å³/atom | k-points | Energy (eV) | Band edges on its mesh (eV) | Pressure (GPa) | Largest force (eV/Å) |
| --- | --- | --- | --- | --- | --- | --- | --- | --- | --- |
| Our DFT code | r2scan+rvv10 | 500 | K8Tl2Au2Sb12O36 | 15.495 | 26 | −159992.16844 | 6.8659 9.1193 | −0.243 | 0.0010 |
| Our DFT code | r2scan+rvv10 | 500 | K8Tl2Au2Sb12O36 | 15.651 | 26 | −159992.10077 | 6.7118 8.9180 | −1.168 | 0.0012 |
| Our DFT code | r2scan+rvv10 | 500 | K8Tl2Au2Sb12O36 | 15.651 | 26 | −159992.10149 | 6.7221 8.9188 | −1.154 | 0.0013 |
| Our DFT code | r2scan+rvv10 | 500 | K8Tl2Au2Sb12O36 | 15.651 | 26 | −159992.12939 | 6.7131 8.9761 | −0.811 | 0.0012 |
| Our DFT code | r2scan+rvv10 | 500 | K8Tl2Au2Sb12O36 | 15.495 | 26 | −159992.15807 | 6.8691 9.1265 | −0.232 | 0.0011 |
| Our DFT code | r2scan+rvv10 | 500 | K8Tl2Au2Sb12O36 | 15.495 | 26 | −159992.15491 | 6.8511 9.1231 | −0.251 | 0.0019 |
| Our DFT code | r2scan+rvv10 | 500 | K8Tl2Au2Sb12O36 | 15.495 | 26 | −159992.14414 | 6.8611 9.1209 | −0.256 | 0.0016 |
| Our DFT code | r2scan+rvv10 | 500 | K8Tl2Au2Sb12O36 | 15.188 | 26 | −159992.10079 | 7.1787 9.4652 | 1.356 | 0.0012 |
| Our DFT code | r2scan+rvv10 | 500 | K8Tl2Au2Sb12O36 | 15.808 | 26 | −159992.05950 | 6.5687 8.7819 | −1.675 | 0.0015 |
| Our DFT code | hse06 | 500 | K8Tl2Au2Sb12O36 | 15.495 | 4 | −159788.26988 | 6.4667 9.4297 |  |  |
| Our DFT code | r2scan+rvv10 | 500 | K8Tl2Au2Sb12O36 | 15.188 | 7 | −159992.10092 | 7.1493 9.4652 |  |  |
| Our DFT code | r2scan+rvv10 | 500 | K8Tl2Au2Sb12O36 | 15.495 | 7 | −159992.16842 | 6.8642 9.1193 |  |  |
| Our DFT code | r2scan+rvv10 | 500 | K8Tl2Au2Sb12O36 | 15.808 | 7 | −159992.05956 | 6.5670 8.7819 |  |  |
| Our DFT code | hse06 | 500 | K8Tl2Au2Sb12O36 | 15.188 | 4 | −159788.07688 | 6.7901 9.7924 |  |  |
| Our DFT code | hse06 | 500 | K8Tl2Au2Sb12O36 | 15.495 | 4 | −159788.31053 | 6.4699 9.4429 |  |  |
| Our DFT code | hse06 | 500 | K8Tl2Au2Sb12O36 | 15.808 | 4 | −159788.36830 | 6.1660 9.1016 |  |  |
